# The study of a defect in HSE06 for S1: Ba4SnW3O14

Its self-consistent runs, the preliminary ones and those for corrections included. Energies and band edges depend on the cutoff and k-points, and different programs and functionals share no zero. A gap that is reported also takes in k-points off these meshes
| Program | Functional | Cutoff (eV) | Cell | Å³/atom | k-points | Energy (eV) | Band edges on its mesh (eV) | Pressure (GPa) | Largest force (eV/Å) |
| --- | --- | --- | --- | --- | --- | --- | --- | --- | --- |
| Our DFT code | r2scan+rvv10 | 500 | Ba4Sn1W3O14 | 15.258 | 12 | −69049.03741 | 8.7145 11.7086 | −0.431 | 0.1227 |
| Our DFT code | r2scan+rvv10 | 500 | Ba4Sn1W3O14 | 15.211 | 12 | −69049.03926 | 8.7697 11.7649 | −0.004 | 0.0035 |
| Our DFT code | r2scan+rvv10 | 500 | Ba4Sn1W3O14 | 15.211 | 44 | −69049.03928 | 8.7681 11.7649 | −0.004 | 0.0034 |
| Our DFT code | r2scan (the frozen core as stored) | 500 | Ba4Sn1W3O14 | 15.211 | 12 | −69071.87210 | 8.7906 11.7937 | 1.291 | 0.0624 |
| Our DFT code | r2scan (the frozen core as stored) | 500 | Ba4Sn1W3O14 | 15.211 | 44 | −69071.87212 | 8.7890 11.7937 | 1.291 | 0.0624 |
| Our DFT code | r2scan (the frozen core as stored) | 500 | Ba4Sn1W3O14 | 15.211 | 44 | −69071.87212 | 8.7890 11.7937 |  |  |
| Our DFT code | hse06 (the frozen core as stored) | 500 | Ba4Sn1W3O14 | 15.211 | 12 | −68963.50125 | 8.3625 12.0717 |  |  |
| Our DFT code | r2scan (the frozen core as stored) | 500 | Ba4Sn1W3O14 | 15.211 | 24 | −69071.87211 | 8.7807 11.7937 | 1.291 | 0.0624 |
| VASP | r2scan | 420 | Ba4Sn1W3O14 | 15.211 | 24 | −427.22795 |  | 0.659 | 0.1522 |
| VASP | r2scan+rvv10 | 420 | Ba4Sn1W3O14 | 15.211 | 24 | −423.13755 |  | −0.437 | 0.2104 |
| Our DFT code | r2scan | 500 | Ba4Sn1W3O14 | 15.211 | 12 | −69071.85781 | 8.7931 11.7967 | 1.346 | 0.0488 |
| Our DFT code | r2scan | 500 | Ba4Sn1W3O14 | 15.211 | 44 | −69071.85783 | 8.7915 11.7967 | 1.346 | 0.0488 |
| Our DFT code | r2scan | 500 | Ba4Sn1W3O14 | 15.211 | 12 | −69071.85781 | 8.7931 11.7967 |  |  |

Its other runs
| Program | Run | Functional | Cutoff or basis | Atoms | k-mesh | Charge | Energy (eV) | Levels round the gap (eV) |
| --- | --- | --- | --- | --- | --- | --- | --- | --- |
| VASP | supercell | pbesol | 420 eV | 88 | one point |  | −729.67152 | 2.234 2.238 5.039 5.059 |
| VASP | supercell | pbesol | 420 eV | 88 | one point | +1 | −731.07309 | 2.200 2.256 4.841 4.988 |
| VASP | supercell | pbesol | 420 eV | 88 | one point | +1 | −731.12950 | 2.233 2.276 4.816 4.968 |
| VASP | supercell | pbesol | 420 eV | 88 | one point | +1 | −730.98646 | 2.201 2.254 5.020 5.079 |
| VASP | supercell | pbesol | 420 eV | 88 | one point | -1 | −721.45835 | 2.377 4.792 5.042 5.060 |
| VASP | supercell | pbesol | 420 eV | 88 | one point | -1 | −721.45627 | 2.368 4.776 5.035 5.055 |
| VASP | supercell | pbesol | 420 eV | 88 | one point | -1 | −721.45655 | 2.377 4.789 5.042 5.064 |
| VASP | supercell | pbesol | 420 eV | 88 | one point | -1 | −721.45928 | 2.375 4.789 5.040 5.058 |
| VASP | supercell | pbesol | 420 eV | 88 | one point |  | −726.36316 | 2.320 4.742 5.016 5.063; 2.256 2.332 5.040 5.064 |
| VASP | supercell | pbesol | 420 eV | 88 | one point |  | −726.36347 | 2.319 4.716 5.011 5.056; 2.254 2.331 5.020 5.055 |
| VASP | supercell | pbesol | 420 eV | 88 | one point |  | −726.36433 | 2.326 4.734 5.010 5.060; 2.258 2.338 5.034 5.060 |
| VASP | supercell | r2scan+rvv10 | 420 eV | 88 | one point |  | −1692.67851 | 2.334 2.353 5.485 5.499 |
| VASP | supercell | r2scan+rvv10 | 420 eV | 88 | one point | +1 | −1694.80610 | 2.348 2.379 5.178 5.338 |
| VASP | supercell | r2scan+rvv10 | 420 eV | 88 | one point | -1 | −1684.41474 | 2.496 5.083 5.473 5.500 |
| VASP | supercell | r2scan+rvv10 | 420 eV | 88 | one point |  | −1689.77924 | 2.440 4.840 5.421 5.494; 2.388 2.451 5.484 5.506 |
| VASP | supercell distorted for a carrier | pbesol | 420 eV | 88 | one point | +1 | −730.67203 | 2.234 2.349 3.945 4.338 |
| VASP | supercell distorted for a carrier | r2scan+rvv10 | 420 eV | 88 | one point | +1 | −1694.25985 | 2.346 2.467 4.188 4.596 |
| VASP | supercell | pbesol | 420 eV | 88 | one point | +1 | −731.13487 | 2.232 2.277 4.813 4.976 |
| VASP | supercell | pbesol | 420 eV | 88 | one point |  | −729.66750 | 2.229 2.240 5.040 5.059 |
| VASP | supercell | hse06 | 420 eV | 88 | one point | +1 | −839.91171 | 1.946 1.971 5.468 5.631 |
| VASP | supercell | hse06 | 420 eV | 88 | one point |  | −838.52457 | 1.919 1.955 5.765 5.774 |
| VASP | supercell | hse06 | 420 eV | 88 | one point |  | −834.87209 | 2.060 4.414 5.735 5.762; 2.000 2.074 5.750 5.785 |
| VASP | supercell | hse06 | 420 eV | 88 | one point |  | −834.93414 | 2.063 4.247 5.736 5.776; 2.003 2.083 5.767 5.795 |
